# A shear to the peak of the stress for S1: LiSn2Pd2Cl9

Its self-consistent runs, the preliminary ones and those for corrections included. Energies and band edges depend on the cutoff and k-points, and different programs and functionals share no zero. A gap that is reported also takes in k-points off these meshes
| Program | Functional | Cutoff (eV) | Cell | Å³/atom | k-points | Energy (eV) | Band edges on its mesh (eV) | Pressure (GPa) | Largest force (eV/Å) |
| --- | --- | --- | --- | --- | --- | --- | --- | --- | --- |
| Our DFT code | r2scan+rvv10 | 500 | Li1Pd2Sn2Cl9 | 26.284 | 18 | −36007.27089 | 3.4637 4.8568 | −0.000 | 0.0035 |
| Our DFT code | r2scan+rvv10 | 500 | Li1Pd2Sn2Cl9 | 26.284 | 62 | −36007.27090 | 3.4636 4.8568 | −0.000 | 0.0035 |
| Our DFT code | r2scan+rvv10 | 500 | Li1Pd2Sn2Cl9 | 26.284 | 26 | −36007.27036 | 3.4642 4.8633 | −0.000 | 0.0022 |
| Our DFT code | r2scan+rvv10 | 500 | Li1Pd2Sn2Cl9 | 26.547 | 26 | −36007.26783 | 3.3204 4.7571 | −0.118 | 0.0020 |
| Our DFT code | r2scan+rvv10 | 500 | Li1Pd2Sn2Cl9 | 26.547 | 26 | −36007.26747 | 3.3636 4.7528 | −0.133 | 0.0011 |
| Our DFT code | r2scan+rvv10 | 500 | Li1Pd2Sn2Cl9 | 26.547 | 26 | −36007.26831 | 3.3599 4.7590 | −0.095 | 0.0015 |
| Our DFT code | r2scan+rvv10 | 500 | Li1Pd2Sn2Cl9 | 26.284 | 26 | −36007.26924 | 3.4688 4.8693 | 0.001 | 0.0021 |
| Our DFT code | r2scan+rvv10 | 500 | Li1Pd2Sn2Cl9 | 26.284 | 26 | −36007.26940 | 3.4671 4.8613 | −0.013 | 0.0021 |
| Our DFT code | r2scan+rvv10 | 500 | Li1Pd2Sn2Cl9 | 26.288 | 26 | −36007.27042 | 3.4632 4.8616 | −0.001 | 0.0018 |
| Our DFT code | r2scan+rvv10 | 500 | Li1Pd2Sn2Cl9 | 26.299 | 26 | −36007.26269 | 3.4612 4.8434 | 0.020 | 0.0011 |
| Our DFT code | r2scan+rvv10 | 500 | Li1Pd2Sn2Cl9 | 26.350 | 26 | −36007.26282 | 3.4379 4.8228 | −0.002 | 0.0007 |
| Our DFT code | r2scan+rvv10 | 500 | Li1Pd2Sn2Cl9 | 26.434 | 26 | −36007.23447 | 3.4035 4.7737 | 0.048 | 0.0019 |
| Our DFT code | r2scan+rvv10 | 500 | Li1Pd2Sn2Cl9 | 26.543 | 26 | −36007.23498 | 3.3535 4.7314 | −0.000 | 0.0012 |
| Our DFT code | r2scan+rvv10 | 500 | Li1Pd2Sn2Cl9 | 26.737 | 26 | −36007.18495 | 3.2657 4.6455 | 0.065 | 0.0014 |
| Our DFT code | r2scan+rvv10 | 500 | Li1Pd2Sn2Cl9 | 26.898 | 26 | −36007.18616 | 3.1959 4.5898 | 0.006 | 0.0019 |
| Our DFT code | r2scan+rvv10 | 500 | Li1Pd2Sn2Cl9 | 26.924 | 26 | −36007.18631 | 3.1835 4.5816 | −0.001 | 0.0010 |
| Our DFT code | r2scan+rvv10 | 500 | Li1Pd2Sn2Cl9 | 27.306 | 26 | −36007.12303 | 3.0118 4.4357 | 0.060 | 0.0006 |
| Our DFT code | r2scan+rvv10 | 500 | Li1Pd2Sn2Cl9 | 27.523 | 26 | −36007.12900 | 2.8993 4.3693 | −0.009 | 0.0005 |
| Our DFT code | r2scan+rvv10 | 500 | Li1Pd2Sn2Cl9 | 27.576 | 26 | −36007.13191 | 2.8515 4.3606 | −0.020 | 0.0028 |
| Our DFT code | r2scan+rvv10 | 500 | Li1Pd2Sn2Cl9 | 27.532 | 26 | −36007.13242 | 2.8636 4.3743 | −0.008 | 0.0008 |
| Our DFT code | r2scan+rvv10 | 500 | Li1Pd2Sn2Cl9 | 27.499 | 26 | −36007.13281 | 2.8704 4.3856 | 0.001 | 0.0010 |
| Our DFT code | r2scan+rvv10 | 500 | Li1Pd2Sn2Cl9 | 26.733 | 26 | −36007.21302 | 3.2684 4.6555 | −0.010 | 0.0014 |
| Our DFT code | r2scan+rvv10 | 500 | Li1Pd2Sn2Cl9 | 26.709 | 26 | −36007.21299 | 3.2792 4.6640 | −0.000 | 0.0016 |
| Our DFT code | r2scan+rvv10 | 500 | Li1Pd2Sn2Cl9 | 27.213 | 26 | −36007.15865 | 3.0224 4.4830 | 0.003 | 0.0014 |
| Our DFT code | r2scan+rvv10 | 500 | Li1Pd2Sn2Cl9 | 27.217 | 26 | −36007.15853 | 3.0235 4.4810 | 0.002 | 0.0014 |
| Our DFT code | r2scan+rvv10 | 500 | Li1Pd2Sn2Cl9 | 27.224 | 26 | −36007.15821 | 3.0274 4.4772 | −0.003 | 0.0019 |
| Our DFT code | r2scan+rvv10 | 500 | Li1Pd2Sn2Cl9 | 27.219 | 26 | −36007.15829 | 3.0279 4.4799 | −0.002 | 0.0017 |
| Our DFT code | r2scan+rvv10 | 500 | Li1Pd2Sn2Cl9 | 27.360 | 26 | −36007.14522 | 2.9472 4.4329 | 0.004 | 0.0018 |
| Our DFT code | r2scan+rvv10 | 500 | Li1Pd2Sn2Cl9 | 27.373 | 26 | −36007.14528 | 2.9413 4.4278 | −0.001 | 0.0009 |
